# A pull to the peak of the stress for S2: Zr5Po4F12

Its self-consistent runs. A gap that is reported also takes in k-points off these meshes. More runs aren't shown, and the results use them
| Program | Functional | Cutoff (eV) | Cell | Å³/atom | k-points | Energy (eV) | Band edges on its mesh (eV) | Pressure (GPa) | Largest force (eV/Å) |
| --- | --- | --- | --- | --- | --- | --- | --- | --- | --- |
| Our DFT code | r2scan+rvv10 | 500 | Zr10Po8F24 | 19.804 | 22 | −196633.41749 | 8.6303 9.1293 | −0.025 | 0.0014 |
| Our DFT code | r2scan+rvv10 | 500 | Zr10Po8F24 | 20.002 | 22 | −196633.39521 | 8.4191 9.0208 | −0.702 | 0.0016 |
| Our DFT code | r2scan+rvv10 | 500 | Zr10Po8F24 | 20.002 | 22 | −196633.39972 | 8.5171 8.9887 | −0.478 | 0.0015 |
| Our DFT code | r2scan+rvv10 | 500 | Zr10Po8F24 | 19.803 | 22 | −196633.40088 | 8.6490 9.1243 | 0.023 | 0.0009 |
| Our DFT code | r2scan+rvv10 | 500 | Zr10Po8F24 | 19.803 | 22 | −196633.40927 | 8.6265 9.1332 | 0.024 | 0.0018 |
| Our DFT code | r2scan+rvv10 | 500 | Zr10Po8F24 | 19.803 | 22 | −196633.41073 | 8.6298 9.1304 | −0.018 | 0.0018 |
| Our DFT code | r2scan+rvv10 | 500 | Zr10Po8F24 | 19.871 | 22 | −196633.42050 | 8.5684 9.0889 | −0.248 | 0.0014 |
| Our DFT code | r2scan+rvv10 | 500 | Zr10Po8F24 | 19.870 | 22 | −196633.42051 | 8.5696 9.0899 | −0.241 | 0.0017 |
| Our DFT code | r2scan+rvv10 | 500 | Zr10Po8F24 | 20.318 | 22 | −196633.16935 | 8.2767 8.7760 | −0.772 | 0.0021 |
| Our DFT code | r2scan+rvv10 | 500 | Zr10Po8F24 | 20.346 | 22 | −196633.17038 | 8.2602 8.7582 | −0.808 | 0.0015 |
| Our DFT code | r2scan+rvv10 | 500 | Zr10Po8F24 | 20.339 | 22 | −196633.17037 | 8.2663 8.7623 | −0.788 | 0.0014 |
| Our DFT code | r2scan+rvv10 | 500 | Zr10Po8F24 | 20.953 | 22 | −196632.75050 | 7.8742 8.3592 | −0.568 | 0.0012 |
| Our DFT code | r2scan+rvv10 | 500 | Zr10Po8F24 | 20.888 | 22 | −196632.75400 | 7.9133 8.4009 | −0.446 | 0.0017 |
| Our DFT code | r2scan+rvv10 | 500 | Zr10Po8F24 | 20.876 | 22 | −196632.75389 | 7.9211 8.4082 | −0.422 | 0.0012 |
| Our DFT code | r2scan+rvv10 | 500 | Zr10Po8F24 | 20.105 | 22 | −196633.32665 | 8.4159 8.9232 | −0.556 | 0.0015 |
| Our DFT code | r2scan+rvv10 | 500 | Zr10Po8F24 | 20.648 | 22 | −196632.92493 | 8.0641 8.5571 | −0.811 | 0.0021 |
| Our DFT code | r2scan+rvv10 | 500 | Zr10Po8F24 | 20.609 | 22 | −196632.92581 | 8.0941 8.5788 | −0.715 | 0.0016 |
| Our DFT code | r2scan+rvv10 | 500 | Zr10Po8F24 | 20.222 | 22 | −196633.25504 | 8.3404 8.8417 | −0.685 | 0.0013 |
| Our DFT code | r2scan+rvv10 | 500 | Zr10Po8F24 | 20.474 | 22 | −196633.04418 | 8.1824 8.6702 | −0.824 | 0.0011 |
